# Thermal conductivity of the lattice: SrMnAg2I8, polymorph S55

The nominal charges in SrMnAg2I8 are Sr +2, Mn +4, Ag +1 and I -1.

Thermal conductivity of the lattice of polymorph S55, from three-phonon and isotope scattering in the learned potential (phono3py, relaxation times, with the terms between branches)
| T (K) | Mean over directions (W/(m K)) | Share from coherence between branches |
| --- | --- | --- |
| 100 | 0.210 | 60% |
| 200 | 0.201 | 78% |
| 300 | 0.198 | 85% |
| 600 | 0.195 | 92% |
| 900 | 0.192 | 95% |

At 300 K, in W/(m K)
| Mean | Error bar | Along a | Along b | Along c | Mean with 30 nm grains |
| --- | --- | --- | --- | --- | --- |
| 0.198 | ±0.001 | 0.221 | 0.143 | 0.232 | 0.197 |

Sources of the error bar of S55, added in quadrature
| Source | Arithmetic | Change (W/(m K)) |
| --- | --- | --- |
| Mesh, carried on to an endless one | (0.198 − 0.198)/(∛(210/120) − 1) | 0.000 |
| Range of the constants | 0.197 − 0.198 | −0.001 |

Diffusivity κ/C and effusivity √(κC) of S55, from the mean conductivity and the harmonic heat capacity
| T (K) | κ (W/(m K)) | C (MJ/(m³ K)) | Diffusivity (mm²/s) | Effusivity (W √s/(m² K)) |
| --- | --- | --- | --- | --- |
| 100 | 0.210 | 1.02 | 0.206 | 460 |
| 300 | 0.198 | 1.15 | 0.173 | 480 |
| 600 | 0.195 | 1.16 | 0.168 | 480 |

The modes of S55 at 300 K, with medians weighted by the heat carried as particles
| Median frequency (THz) | Speed (km/s) | Lifetime (ps) | Mean free path (nm) |
| --- | --- | --- | --- |
| 1.0 | 0.52 | 0.84 | 0.42 |

Anharmonicity of S55
| T (K) | Width ÷ frequency, capped at 100%, mean by heat capacity | Heat capacity in overdamped modes | Anharmonic share of the rms force |
| --- | --- | --- | --- |
| 100 | 6.2% | 0.0% | 28% |
| 300 | 16.9% | 1.5% | 44% |
| 600 | 31.4% | 3.7% | 71% |

Limits and warnings
The bar is the mean's alone, and covers the mesh and the range of the third-order constants, but those constants weren't tested against DFT for S55. It doesn't cover the harmonic supercell's size, four-phonon scattering, the shift of frequencies with temperature or defects, which may matter more.
In S55 the modes' widths at 300 K average 17% of their frequencies, counting none as over 100%, and modes wider than their frequency hold 1.5% of the heat capacity. The theory takes the widths to be small, so the value is far rougher than its bar.
With the force constants interpolated between the supercell's own wave vectors, S55 has imaginary modes down to 0.32i THz, which are left out of any sum that meets them. At q = (0, 0, 1/2) in the conventional cell's reciprocal axes, interpolation gives 0.32i THz, and a supercell that holds that wave vector gives 0.22 THz. So that mode is an artefact of the interpolation. False softness tends to overstate the atoms' thermal motion, and makes other values that hang on the lowest modes less sure.
The potential has no spins, so magnetic order, its heat capacity and its coupling to the lattice are left out.
In S55 44% of the rms force at 300 K isn't harmonic, so its values at that temperature and above are rough.
For Ag in S55 44% of the rms force isn't harmonic at 100 K, so that element's motion is rough from there.
No separate long-range electric term is added to the phonons, so the splitting of longitudinal from transverse optical modes is missing at Γ and rough near it.
The values are for a perfect crystal, and assume that the phase survives at each temperature.

Wall time and hardware
The test of anharmonicity, the third-order constants and phono3py's three runs, in the learned potential, for S55 (24 atoms in the cell): 509 s on one H100 and 20 CPU cores, both shared with up to five other calculations.




Further known sources of error: the Lorentzian lines, which overstate the terms between branches.